# Phonons of S1 in DFT: Ba2Ge3Br16

Calculated with VASP (r²SCAN+rVV10) and phonopy.

## The displacements

| Run | Atom | Displacement (Å) | Energy above the undisplaced cell (meV) | Restoring force over displacement (eV/Å²) | Electronic steps |
| --- | --- | --- | --- | --- | --- |
| 1 | Ge 1 | 0.0200 −0.0000 −0.0001 | 3.38 | 17.269 | 12 |
| 2 | Ge 1 | 0.0000 0.0200 0.0000 | 3.39 | 18.034 | 12 |
| 3 | Ge 1 | 0.0032 0.0018 0.0197 | 3.55 | 18.574 | 12 |
| 4 | Ge 2 | 0.0200 −0.0000 −0.0001 | 3.65 | 16.958 | 12 |
| 5 | Ge 2 | 0.0000 0.0200 0.0000 | 4.03 | 17.866 | 12 |
| 6 | Ge 2 | 0.0032 0.0018 0.0197 | 3.90 | 17.883 | 12 |
| 7 | Ge 3 | 0.0200 −0.0000 −0.0001 | 3.80 | 17.835 | 12 |
| 8 | Ge 3 | 0.0000 0.0200 0.0000 | 3.95 | 17.948 | 12 |
| 9 | Ge 3 | 0.0032 0.0018 0.0197 | 3.42 | 18.033 | 12 |
| 10 | Ge 4 | 0.0200 −0.0000 −0.0001 | 3.39 | 17.082 | 12 |
| 11 | Ge 4 | 0.0000 0.0200 0.0000 | 3.47 | 17.470 | 12 |
| 12 | Ge 4 | 0.0032 0.0018 0.0197 | 3.49 | 17.506 | 12 |
| 13 | Ge 5 | 0.0200 −0.0000 −0.0001 | 3.34 | 17.470 | 12 |
| 14 | Ge 5 | 0.0000 0.0200 0.0000 | 3.16 | 17.121 | 12 |
| 15 | Ge 5 | 0.0032 0.0018 0.0197 | 3.73 | 18.060 | 12 |
| 16 | Ge 6 | 0.0200 −0.0000 −0.0001 | 3.73 | 17.777 | 12 |
| 17 | Ge 6 | 0.0000 0.0200 0.0000 | 3.61 | 18.028 | 12 |
| 18 | Ge 6 | 0.0032 0.0018 0.0197 | 3.65 | 18.747 | 12 |
| 19 | Br 7 | 0.0200 −0.0000 −0.0001 | 0.45 | 2.412 | 12 |
| 20 | Br 7 | 0.0000 0.0200 0.0000 | 0.47 | 3.108 | 12 |
| 21 | Br 7 | 0.0032 0.0018 0.0197 | 0.50 | 2.602 | 12 |
| 22 | Br 8 | 0.0200 −0.0000 −0.0001 | 0.45 | 2.823 | 12 |
| 23 | Br 8 | 0.0000 0.0200 0.0000 | 0.58 | 3.256 | 12 |
| 24 | Br 8 | 0.0032 0.0018 0.0197 | 0.32 | 2.019 | 12 |
| 25 | Br 9 | 0.0200 −0.0000 −0.0001 | 0.47 | 2.825 | 12 |
| 26 | Br 9 | 0.0000 0.0200 0.0000 | 0.68 | 3.198 | 12 |
| 27 | Br 9 | 0.0032 0.0018 0.0197 | 0.33 | 2.012 | 12 |
| 28 | Br 10 | 0.0200 −0.0000 −0.0001 | 0.47 | 2.433 | 12 |
| 29 | Br 10 | 0.0000 0.0200 0.0000 | 0.75 | 2.946 | 12 |
| 30 | Br 10 | 0.0032 0.0018 0.0197 | 0.57 | 2.911 | 12 |
| 31 | Br 11 | 0.0200 −0.0000 −0.0001 | 2.18 | 9.177 | 12 |
| 32 | Br 11 | 0.0000 0.0200 0.0000 | 0.32 | 1.425 | 12 |
| 33 | Br 11 | 0.0032 0.0018 0.0197 | 0.59 | 4.015 | 12 |
| 34 | Br 12 | 0.0200 −0.0000 −0.0001 | 1.80 | 9.517 | 12 |
| 35 | Br 12 | 0.0000 0.0200 0.0000 | 0.20 | 1.201 | 12 |
| 36 | Br 12 | 0.0032 0.0018 0.0197 | 1.41 | 6.770 | 12 |
| 37 | Br 13 | 0.0200 −0.0000 −0.0001 | 0.33 | 1.294 | 12 |
| 38 | Br 13 | 0.0000 0.0200 0.0000 | 1.88 | 9.462 | 12 |
| 39 | Br 13 | 0.0032 0.0018 0.0197 | 0.92 | 4.293 | 12 |
| 40 | Br 14 | 0.0200 −0.0000 −0.0001 | 0.34 | 1.183 | 12 |
| 41 | Br 14 | 0.0000 0.0200 0.0000 | 1.90 | 9.146 | 13 |
| 42 | Br 14 | 0.0032 0.0018 0.0197 | 1.26 | 6.005 | 12 |
| 43 | Br 15 | 0.0200 −0.0000 −0.0001 | 1.61 | 9.703 | 12 |
| 44 | Br 15 | 0.0000 0.0200 0.0000 | 0.36 | 1.441 | 12 |
| 45 | Br 15 | 0.0032 0.0018 0.0197 | 1.00 | 4.062 | 12 |
| 46 | Br 16 | 0.0200 −0.0000 −0.0001 | 1.95 | 9.050 | 12 |
| 47 | Br 16 | 0.0000 0.0200 0.0000 | 0.27 | 1.374 | 12 |
| 48 | Br 16 | 0.0032 0.0018 0.0197 | 1.21 | 6.561 | 12 |
| 49 | Br 17 | 0.0200 −0.0000 −0.0001 | 0.05 | 1.385 | 12 |
| 50 | Br 17 | 0.0000 0.0200 0.0000 | 1.90 | 8.868 | 12 |
| 51 | Br 17 | 0.0032 0.0018 0.0197 | 0.70 | 4.019 | 12 |
| 52 | Br 18 | 0.0200 −0.0000 −0.0001 | 0.11 | 1.473 | 12 |
| 53 | Br 18 | 0.0000 0.0200 0.0000 | 1.79 | 9.295 | 12 |
| 54 | Br 18 | 0.0032 0.0018 0.0197 | 1.16 | 6.102 | 12 |
| 55 | Br 19 | 0.0200 −0.0000 −0.0001 | 1.77 | 9.315 | 12 |
| 56 | Br 19 | 0.0000 0.0200 0.0000 | 0.26 | 1.296 | 12 |
| 57 | Br 19 | 0.0032 0.0018 0.0197 | 0.76 | 3.630 | 12 |
| 58 | Br 20 | 0.0200 −0.0000 −0.0001 | 2.02 | 9.712 | 12 |
| 59 | Br 20 | 0.0000 0.0200 0.0000 | 0.22 | 1.274 | 12 |
| 60 | Br 20 | 0.0032 0.0018 0.0197 | 1.55 | 7.477 | 12 |
| 61 | Br 21 | 0.0200 −0.0000 −0.0001 | 0.18 | 1.442 | 12 |
| 62 | Br 21 | 0.0000 0.0200 0.0000 | 1.96 | 9.608 | 12 |
| 63 | Br 21 | 0.0032 0.0018 0.0197 | 0.63 | 4.054 | 12 |
| 64 | Br 22 | 0.0200 −0.0000 −0.0001 | 0.19 | 1.386 | 12 |
| 65 | Br 22 | 0.0000 0.0200 0.0000 | 1.78 | 8.975 | 12 |
| 66 | Br 22 | 0.0032 0.0018 0.0197 | 1.14 | 5.968 | 12 |
| 67 | Br 23 | 0.0200 −0.0000 −0.0001 | 0.50 | 2.374 | 12 |
| 68 | Br 23 | 0.0000 0.0200 0.0000 | 0.40 | 2.999 | 12 |
| 69 | Br 23 | 0.0032 0.0018 0.0197 | 0.48 | 2.993 | 12 |
| 70 | Br 24 | 0.0200 −0.0000 −0.0001 | 0.46 | 2.339 | 12 |
| 71 | Br 24 | 0.0000 0.0200 0.0000 | 0.74 | 2.982 | 12 |
| 72 | Br 24 | 0.0032 0.0018 0.0197 | 0.45 | 2.630 | 12 |
| 73 | Br 25 | 0.0200 −0.0000 −0.0001 | 0.63 | 2.809 | 12 |
| 74 | Br 25 | 0.0000 0.0200 0.0000 | 0.68 | 3.174 | 12 |
| 75 | Br 25 | 0.0032 0.0018 0.0197 | 0.47 | 2.028 | 12 |
| 76 | Br 26 | 0.0200 −0.0000 −0.0001 | 0.63 | 2.788 | 12 |
| 77 | Br 26 | 0.0000 0.0200 0.0000 | 0.61 | 3.312 | 12 |
| 78 | Br 26 | 0.0032 0.0018 0.0197 | 0.45 | 1.983 | 12 |
| 79 | Br 27 | 0.0200 −0.0000 −0.0001 | 2.07 | 9.188 | 12 |
| 80 | Br 27 | 0.0000 0.0200 0.0000 | 0.24 | 1.462 | 12 |
| 81 | Br 27 | 0.0032 0.0018 0.0197 | 0.60 | 4.048 | 12 |
| 82 | Br 28 | 0.0200 −0.0000 −0.0001 | 1.88 | 9.515 | 12 |
| 83 | Br 28 | 0.0000 0.0200 0.0000 | 0.22 | 1.210 | 12 |
| 84 | Br 28 | 0.0032 0.0018 0.0197 | 1.43 | 6.775 | 12 |
| 85 | Br 29 | 0.0200 −0.0000 −0.0001 | 0.41 | 1.202 | 12 |
| 86 | Br 29 | 0.0000 0.0200 0.0000 | 1.82 | 9.741 | 12 |
| 87 | Br 29 | 0.0032 0.0018 0.0197 | 0.88 | 4.045 | 12 |
| 88 | Br 30 | 0.0200 −0.0000 −0.0001 | 0.32 | 1.328 | 12 |
| 89 | Br 30 | 0.0000 0.0200 0.0000 | 1.77 | 8.925 | 12 |
| 90 | Br 30 | 0.0032 0.0018 0.0197 | 1.34 | 6.245 | 12 |
| 91 | Br 31 | 0.0200 −0.0000 −0.0001 | 1.53 | 9.687 | 12 |
| 92 | Br 31 | 0.0000 0.0200 0.0000 | 0.10 | 1.535 | 12 |
| 93 | Br 31 | 0.0032 0.0018 0.0197 | 1.04 | 3.996 | 12 |
| 94 | Br 32 | 0.0200 −0.0000 −0.0001 | 2.08 | 8.985 | 12 |
| 95 | Br 32 | 0.0000 0.0200 0.0000 | 0.20 | 1.313 | 12 |
| 96 | Br 32 | 0.0032 0.0018 0.0197 | 1.25 | 6.571 | 12 |
| 97 | Br 33 | 0.0200 −0.0000 −0.0001 | 0.15 | 1.365 | 12 |
| 98 | Br 33 | 0.0000 0.0200 0.0000 | 1.68 | 8.753 | 12 |
| 99 | Br 33 | 0.0032 0.0018 0.0197 | 0.77 | 4.265 | 12 |
| 100 | Br 34 | 0.0200 −0.0000 −0.0001 | 0.14 | 1.316 | 12 |
| 101 | Br 34 | 0.0000 0.0200 0.0000 | 1.67 | 9.589 | 12 |
| 102 | Br 34 | 0.0032 0.0018 0.0197 | 1.08 | 5.983 | 12 |
| 103 | Br 35 | 0.0200 −0.0000 −0.0001 | 1.79 | 9.281 | 12 |
| 104 | Br 35 | 0.0000 0.0200 0.0000 | 0.29 | 1.392 | 12 |
| 105 | Br 35 | 0.0032 0.0018 0.0197 | 0.75 | 3.599 | 12 |
| 106 | Br 36 | 0.0200 −0.0000 −0.0001 | 1.99 | 9.748 | 12 |
| 107 | Br 36 | 0.0000 0.0200 0.0000 | 0.22 | 1.258 | 12 |
| 108 | Br 36 | 0.0032 0.0018 0.0197 | 1.55 | 7.428 | 12 |
| 109 | Br 37 | 0.0200 −0.0000 −0.0001 | 0.19 | 1.400 | 12 |
| 110 | Br 37 | 0.0000 0.0200 0.0000 | 1.94 | 9.554 | 12 |
| 111 | Br 37 | 0.0032 0.0018 0.0197 | 0.65 | 4.188 | 12 |
| 112 | Br 38 | 0.0200 −0.0000 −0.0001 | 0.15 | 1.362 | 12 |
| 113 | Br 38 | 0.0000 0.0200 0.0000 | 1.83 | 9.141 | 12 |
| 114 | Br 38 | 0.0032 0.0018 0.0197 | 1.08 | 5.904 | 12 |
| 115 | Ba 39 | 0.0200 −0.0000 −0.0001 | 0.55 | 3.965 | 12 |
| 116 | Ba 39 | 0.0000 0.0200 0.0000 | 0.85 | 4.719 | 12 |
| 117 | Ba 39 | 0.0032 0.0018 0.0197 | 0.56 | 2.958 | 12 |
| 118 | Ba 40 | 0.0200 −0.0000 −0.0001 | 0.96 | 3.992 | 12 |
| 119 | Ba 40 | 0.0000 0.0200 0.0000 | 0.90 | 4.739 | 12 |
| 120 | Ba 40 | 0.0032 0.0018 0.0197 | 0.76 | 3.174 | 12 |
| 121 | Ba 41 | 0.0200 −0.0000 −0.0001 | 0.63 | 3.975 | 12 |
| 122 | Ba 41 | 0.0000 0.0200 0.0000 | 1.01 | 4.765 | 12 |
| 123 | Ba 41 | 0.0032 0.0018 0.0197 | 0.52 | 3.138 | 12 |
| 124 | Ba 42 | 0.0200 −0.0000 −0.0001 | 1.06 | 3.988 | 12 |
| 125 | Ba 42 | 0.0000 0.0200 0.0000 | 0.99 | 4.777 | 12 |
| 126 | Ba 42 | 0.0032 0.0018 0.0197 | 0.69 | 3.062 | 12 |
| 127 | Ge 1 | −0.0200 0.0000 0.0001 | 3.32 | 16.336 | 12 |
| 128 | Ge 1 | −0.0000 −0.0200 −0.0000 | 3.74 | 17.231 | 12 |
| 129 | Ge 1 | −0.0032 −0.0018 −0.0197 | 3.50 | 16.925 | 12 |
| 130 | Ge 2 | −0.0200 0.0000 0.0001 | 3.35 | 17.905 | 12 |
| 131 | Ge 2 | −0.0000 −0.0200 −0.0000 | 3.28 | 18.205 | 12 |
| 132 | Ge 2 | −0.0032 −0.0018 −0.0197 | 3.47 | 18.293 | 12 |
| 133 | Ge 3 | −0.0200 0.0000 0.0001 | 3.40 | 17.590 | 12 |
| 134 | Ge 3 | −0.0000 −0.0200 −0.0000 | 3.43 | 18.451 | 11 |
| 135 | Ge 3 | −0.0032 −0.0018 −0.0197 | 3.61 | 17.235 | 12 |
| 136 | Ge 4 | −0.0200 0.0000 0.0001 | 3.23 | 16.255 | 12 |
| 137 | Ge 4 | −0.0000 −0.0200 −0.0000 | 3.30 | 16.433 | 12 |
| 138 | Ge 4 | −0.0032 −0.0018 −0.0197 | 3.50 | 17.693 | 12 |
| 139 | Ge 5 | −0.0200 0.0000 0.0001 | 3.61 | 16.868 | 12 |
| 140 | Ge 5 | −0.0000 −0.0200 −0.0000 | 3.25 | 15.662 | 12 |
| 141 | Ge 5 | −0.0032 −0.0018 −0.0197 | 3.53 | 17.745 | 12 |
| 142 | Ge 6 | −0.0200 0.0000 0.0001 | 3.46 | 17.643 | 12 |
| 143 | Ge 6 | −0.0000 −0.0200 −0.0000 | 3.78 | 18.460 | 12 |
| 144 | Ge 6 | −0.0032 −0.0018 −0.0197 | 3.60 | 17.372 | 12 |
| 145 | Br 7 | −0.0200 0.0000 0.0001 | 0.50 | 2.336 | 12 |
| 146 | Br 7 | −0.0000 −0.0200 −0.0000 | 0.75 | 2.988 | 12 |
| 147 | Br 7 | −0.0032 −0.0018 −0.0197 | 0.55 | 2.618 | 12 |
| 148 | Br 8 | −0.0200 0.0000 0.0001 | 0.67 | 2.774 | 12 |
| 149 | Br 8 | −0.0000 −0.0200 −0.0000 | 0.70 | 3.146 | 12 |
| 150 | Br 8 | −0.0032 −0.0018 −0.0197 | 0.47 | 2.002 | 12 |
| 151 | Br 9 | −0.0200 0.0000 0.0001 | 0.65 | 2.768 | 12 |
| 152 | Br 9 | −0.0000 −0.0200 −0.0000 | 0.63 | 3.338 | 12 |
| 153 | Br 9 | −0.0032 −0.0018 −0.0197 | 0.46 | 1.984 | 12 |
| 154 | Br 10 | −0.0200 0.0000 0.0001 | 0.49 | 2.338 | 12 |
| 155 | Br 10 | −0.0000 −0.0200 −0.0000 | 0.43 | 2.989 | 12 |
| 156 | Br 10 | −0.0032 −0.0018 −0.0197 | 0.59 | 2.897 | 12 |
| 157 | Br 11 | −0.0200 0.0000 0.0001 | 1.60 | 9.749 | 12 |
| 158 | Br 11 | −0.0000 −0.0200 −0.0000 | 0.24 | 1.422 | 12 |
| 159 | Br 11 | −0.0032 −0.0018 −0.0197 | 1.01 | 3.958 | 12 |
| 160 | Br 12 | −0.0200 0.0000 0.0001 | 1.90 | 8.942 | 12 |
| 161 | Br 12 | −0.0000 −0.0200 −0.0000 | 0.27 | 1.191 | 12 |
| 162 | Br 12 | −0.0032 −0.0018 −0.0197 | 1.25 | 6.548 | 12 |
| 163 | Br 13 | −0.0200 0.0000 0.0001 | 0.18 | 1.244 | 12 |
| 164 | Br 13 | −0.0000 −0.0200 −0.0000 | 1.81 | 8.956 | 12 |
| 165 | Br 13 | −0.0032 −0.0018 −0.0197 | 0.82 | 4.385 | 12 |
| 166 | Br 14 | −0.0200 0.0000 0.0001 | 0.15 | 1.260 | 12 |
| 167 | Br 14 | −0.0000 −0.0200 −0.0000 | 1.87 | 9.737 | 12 |
| 168 | Br 14 | −0.0032 −0.0018 −0.0197 | 1.17 | 6.180 | 12 |
| 169 | Br 15 | −0.0200 0.0000 0.0001 | 2.17 | 9.159 | 12 |
| 170 | Br 15 | −0.0000 −0.0200 −0.0000 | 0.23 | 1.507 | 12 |
| 171 | Br 15 | −0.0032 −0.0018 −0.0197 | 0.63 | 4.083 | 12 |
| 172 | Br 16 | −0.0200 0.0000 0.0001 | 1.79 | 9.613 | 12 |
| 173 | Br 16 | −0.0000 −0.0200 −0.0000 | 0.26 | 1.263 | 12 |
| 174 | Br 16 | −0.0032 −0.0018 −0.0197 | 1.47 | 6.805 | 12 |
| 175 | Br 17 | −0.0200 0.0000 0.0001 | 0.49 | 1.316 | 12 |
| 176 | Br 17 | −0.0000 −0.0200 −0.0000 | 1.77 | 9.470 | 12 |
| 177 | Br 17 | −0.0032 −0.0018 −0.0197 | 0.89 | 3.967 | 12 |
| 178 | Br 18 | −0.0200 0.0000 0.0001 | 0.47 | 1.400 | 12 |
| 179 | Br 18 | −0.0000 −0.0200 −0.0000 | 1.82 | 8.756 | 12 |
| 180 | Br 18 | −0.0032 −0.0018 −0.0197 | 1.26 | 5.988 | 12 |
| 181 | Br 19 | −0.0200 0.0000 0.0001 | 2.07 | 9.890 | 12 |
| 182 | Br 19 | −0.0000 −0.0200 −0.0000 | 0.25 | 1.277 | 12 |
| 183 | Br 19 | −0.0032 −0.0018 −0.0197 | 0.69 | 3.587 | 12 |
| 184 | Br 20 | −0.0200 0.0000 0.0001 | 1.74 | 9.096 | 12 |
| 185 | Br 20 | −0.0000 −0.0200 −0.0000 | 0.28 | 1.252 | 12 |
| 186 | Br 20 | −0.0032 −0.0018 −0.0197 | 1.39 | 7.206 | 12 |
| 187 | Br 21 | −0.0200 0.0000 0.0001 | 0.40 | 1.452 | 12 |
| 188 | Br 21 | −0.0000 −0.0200 −0.0000 | 1.76 | 9.020 | 12 |
| 189 | Br 21 | −0.0032 −0.0018 −0.0197 | 1.01 | 4.123 | 12 |
| 190 | Br 22 | −0.0200 0.0000 0.0001 | 0.39 | 1.472 | 12 |
| 191 | Br 22 | −0.0000 −0.0200 −0.0000 | 1.92 | 9.533 | 12 |
| 192 | Br 22 | −0.0032 −0.0018 −0.0197 | 1.30 | 6.216 | 12 |
| 193 | Br 23 | −0.0200 0.0000 0.0001 | 0.47 | 2.425 | 12 |
| 194 | Br 23 | −0.0000 −0.0200 −0.0000 | 0.78 | 2.958 | 12 |
| 195 | Br 23 | −0.0032 −0.0018 −0.0197 | 0.68 | 2.829 | 12 |
| 196 | Br 24 | −0.0200 0.0000 0.0001 | 0.49 | 2.369 | 12 |
| 197 | Br 24 | −0.0000 −0.0200 −0.0000 | 0.49 | 3.099 | 12 |
| 198 | Br 24 | −0.0032 −0.0018 −0.0197 | 0.56 | 2.476 | 12 |
| 199 | Br 25 | −0.0200 0.0000 0.0001 | 0.50 | 2.798 | 12 |
| 200 | Br 25 | −0.0000 −0.0200 −0.0000 | 0.60 | 3.236 | 12 |
| 201 | Br 25 | −0.0032 −0.0018 −0.0197 | 0.37 | 2.145 | 12 |
| 202 | Br 26 | −0.0200 0.0000 0.0001 | 0.48 | 2.789 | 12 |
| 203 | Br 26 | −0.0000 −0.0200 −0.0000 | 0.70 | 3.203 | 12 |
| 204 | Br 26 | −0.0032 −0.0018 −0.0197 | 0.37 | 2.074 | 12 |
| 205 | Br 27 | −0.0200 0.0000 0.0001 | 1.71 | 9.719 | 12 |
| 206 | Br 27 | −0.0000 −0.0200 −0.0000 | 0.34 | 1.424 | 12 |
| 207 | Br 27 | −0.0032 −0.0018 −0.0197 | 1.01 | 4.020 | 12 |
| 208 | Br 28 | −0.0200 0.0000 0.0001 | 1.80 | 8.924 | 12 |
| 209 | Br 28 | −0.0000 −0.0200 −0.0000 | 0.25 | 1.183 | 12 |
| 210 | Br 28 | −0.0032 −0.0018 −0.0197 | 1.23 | 6.520 | 12 |
| 211 | Br 29 | −0.0200 0.0000 0.0001 | 0.09 | 1.271 | 12 |
| 212 | Br 29 | −0.0000 −0.0200 −0.0000 | 1.96 | 9.157 | 12 |
| 213 | Br 29 | −0.0032 −0.0018 −0.0197 | 0.74 | 4.108 | 12 |
| 214 | Br 30 | −0.0200 0.0000 0.0001 | 0.19 | 1.264 | 12 |
| 215 | Br 30 | −0.0000 −0.0200 −0.0000 | 1.90 | 9.445 | 12 |
| 216 | Br 30 | −0.0032 −0.0018 −0.0197 | 1.21 | 6.490 | 12 |
| 217 | Br 31 | −0.0200 0.0000 0.0001 | 2.24 | 9.137 | 12 |
| 218 | Br 31 | −0.0000 −0.0200 −0.0000 | 0.50 | 1.497 | 12 |
| 219 | Br 31 | −0.0032 −0.0018 −0.0197 | 0.55 | 3.983 | 12 |
| 220 | Br 32 | −0.0200 0.0000 0.0001 | 1.62 | 9.531 | 12 |
| 221 | Br 32 | −0.0000 −0.0200 −0.0000 | 0.30 | 1.217 | 12 |
| 222 | Br 32 | −0.0032 −0.0018 −0.0197 | 1.43 | 6.855 | 12 |
| 223 | Br 33 | −0.0200 0.0000 0.0001 | 0.41 | 1.422 | 12 |
| 224 | Br 33 | −0.0000 −0.0200 −0.0000 | 1.93 | 9.278 | 12 |
| 225 | Br 33 | −0.0032 −0.0018 −0.0197 | 0.93 | 4.236 | 12 |
| 226 | Br 34 | −0.0200 0.0000 0.0001 | 0.41 | 1.384 | 12 |
| 227 | Br 34 | −0.0000 −0.0200 −0.0000 | 2.05 | 8.992 | 12 |
| 228 | Br 34 | −0.0032 −0.0018 −0.0197 | 1.26 | 5.748 | 12 |
| 229 | Br 35 | −0.0200 0.0000 0.0001 | 2.04 | 9.875 | 12 |
| 230 | Br 35 | −0.0000 −0.0200 −0.0000 | 0.26 | 1.351 | 12 |
| 231 | Br 35 | −0.0032 −0.0018 −0.0197 | 0.68 | 3.583 | 12 |
| 232 | Br 36 | −0.0200 0.0000 0.0001 | 1.79 | 9.128 | 12 |
| 233 | Br 36 | −0.0000 −0.0200 −0.0000 | 0.27 | 1.255 | 12 |
| 234 | Br 36 | −0.0032 −0.0018 −0.0197 | 1.36 | 7.163 | 12 |
| 235 | Br 37 | −0.0200 0.0000 0.0001 | 0.35 | 1.332 | 12 |
| 236 | Br 37 | −0.0000 −0.0200 −0.0000 | 1.76 | 8.940 | 12 |
| 237 | Br 37 | −0.0032 −0.0018 −0.0197 | 1.02 | 4.183 | 12 |
| 238 | Br 38 | −0.0200 0.0000 0.0001 | 0.40 | 1.423 | 12 |
| 239 | Br 38 | −0.0000 −0.0200 −0.0000 | 1.94 | 9.711 | 12 |
| 240 | Br 38 | −0.0032 −0.0018 −0.0197 | 1.33 | 6.125 | 12 |
| 241 | Ba 39 | −0.0200 0.0000 0.0001 | 1.03 | 3.943 | 12 |
| 242 | Ba 39 | −0.0000 −0.0200 −0.0000 | 1.05 | 4.803 | 12 |
| 243 | Ba 39 | −0.0032 −0.0018 −0.0197 | 0.65 | 3.105 | 12 |
| 244 | Ba 40 | −0.0200 0.0000 0.0001 | 0.63 | 3.945 | 12 |
| 245 | Ba 40 | −0.0000 −0.0200 −0.0000 | 1.00 | 4.782 | 12 |
| 246 | Ba 40 | −0.0032 −0.0018 −0.0197 | 0.50 | 3.102 | 13 |
| 247 | Ba 41 | −0.0200 0.0000 0.0001 | 0.96 | 3.966 | 12 |
| 248 | Ba 41 | −0.0000 −0.0200 −0.0000 | 0.90 | 4.774 | 12 |
| 249 | Ba 41 | −0.0032 −0.0018 −0.0197 | 0.76 | 3.257 | 12 |
| 250 | Ba 42 | −0.0200 0.0000 0.0001 | 0.54 | 3.948 | 12 |
| 251 | Ba 42 | −0.0000 −0.0200 −0.0000 | 0.91 | 4.728 | 12 |
| 252 | Ba 42 | −0.0032 −0.0018 −0.0197 | 0.51 | 2.974 | 12 |

## The run that the report quotes

```
DAV:   6    -0.657280801102E+03    0.45037E-03   -0.40517E-03  2840   0.196E-01    0.582E-02
DAV:   7    -0.657280566466E+03    0.23464E-03   -0.59143E-04  2672   0.845E-02    0.391E-02
DAV:   8    -0.657280460955E+03    0.10551E-03   -0.18503E-04  2376   0.523E-02    0.173E-02
DAV:   9    -0.657280444587E+03    0.16368E-04   -0.12757E-04  2592   0.366E-02    0.110E-02
DAV:  10    -0.657280443905E+03    0.68261E-06   -0.38741E-05  2456   0.190E-02    0.693E-03
DAV:  11    -0.657280446775E+03   -0.28706E-05   -0.12399E-05  2224   0.100E-02    0.481E-03
DAV:  12    -0.657280445751E+03    0.10244E-05   -0.10346E-06  1280   0.459E-03
   1 F= -.65728045E+03 E0= -.65728045E+03  d E =-.690364E-18
```

```
  FREE ENERGIE OF THE ION-ELECTRON SYSTEM (eV)
  ---------------------------------------------------
  free  energy   TOTEN  =      -657.28044575 eV

  energy  without entropy=     -657.28044575  energy(sigma->0) =     -657.28044575
 POSITION                                       TOTAL-FORCE (eV/Angst)
 -----------------------------------------------------------------------------------
      2.89664      7.04058     16.62352        -0.026735     -0.025182     -0.365937
      1.30390      2.93198      5.06404        -0.011777     -0.020494     -0.003311
     11.08471      2.87571     21.70205        -0.009111     -0.015559      0.016048
      7.01225      2.86374     16.58089        -0.000238     -0.000192     -0.012168
      5.41474      7.05408      5.04960         0.008518      0.008169     -0.001435
      6.96526      7.03344     21.72506        -0.005058      0.001734      0.010391
      2.83634      3.74868     12.85345         0.001341      0.004366     -0.000592
      8.24159      4.61989      9.78468         0.005159      0.002270      0.000657
      4.12643      5.28381      9.80256         0.004383     -0.002619      0.000953
      6.95221      6.15118     12.84127        -0.001472     -0.009402     -0.001047
      8.82191      2.96805     15.20345        -0.016175     -0.002476      0.014839
      5.11522      2.84028     15.26653         0.002939      0.001129     -0.002871
     11.04528      5.18965     17.91901        -0.006185     -0.086463      0.078975
      2.92315      8.91667     17.90629        -0.001772      0.112794      0.094640
      3.61011      7.11584      6.43642         0.014105     -0.003988     -0.011892
      7.31810      7.07689      6.35456        -0.005554     -0.000262      0.006125
      1.21595      4.82632      3.78367         0.010329     -0.003158      0.001728
      1.42913      1.05497      3.76040         0.009312     -0.000677     -0.001081
      8.83107      7.05663     20.40848         0.006932     -0.001169     -0.003854
      5.11215      6.98695     20.39140        -0.007705      0.000813     -0.004069
      7.59377      7.24815      1.09079         0.004861     -0.004113      0.008885
      7.46168      2.72319      1.10706         0.004373      0.001538      0.002333
      9.59277      7.89995      8.77700        -0.001445      0.009281      0.001506
      5.46982      1.99960      8.78168         0.000461     -0.006734      0.000765
      8.29872      1.13064     11.82617        -0.004355     -0.001777     -0.004557
      4.18377      8.77115     11.84245        -0.003176      0.003353     -0.004904
      4.70125      6.93087     15.22415        -0.084844      0.008470      0.092068
      9.23066      7.06428     15.25794         0.102260     -0.000143      0.082585
      7.03787      9.28859     17.88488        -0.009072      0.001827      0.000284
      6.93699      4.70913     17.92878        -0.003649      0.003405     -0.000806
      7.73133      2.78524      6.41541         0.017767      0.009359     -0.016632
      3.20047      2.99853      6.37677        -0.013043      0.002159      0.004938
      5.42227      0.62249      3.73242         0.005991      0.006462      0.000468
      5.43968      5.14822      3.78391         0.006230      0.008269      0.001269
      4.71500      2.93456     20.41253         0.006399     -0.000935     -0.005756
      9.22656      2.83158     20.37546        -0.006248      0.000424     -0.007747
      3.44992      3.11920      1.13700         0.003500     -0.002333      0.007732
      3.35753      6.89549      1.10878         0.005661     -0.000239      0.003764
     10.08064      6.57503     11.82031         0.011853      0.005796      0.011645
      2.34360      2.42724      9.81031        -0.008756      0.001956     -0.001661
      5.96477      3.32487     11.82668         0.007737     -0.002602      0.005230
      6.46179      7.47828      9.79781        -0.013743     -0.003058      0.002493
 -----------------------------------------------------------------------------------
    total drift:                                0.021771      0.022123      0.014226
```

Further known sources of error: the form of the fit or interpolation; the phonons' missing dipole–dipole term.
